# Excerpts of the DFT runs: LiErAlPbBr9

Calculated with VASP (r²SCAN+rVV10).

The nominal charges in LiErAlPbBr9 are Li +1, Er +3, Al +3, Pb +2 and Br -1.

VASP, the last line of OSZICAR for every state that had DFT:
polymorph F1, state F1-1, 26 atoms: 1 F= -.47545385E+03 E0= -.47545385E+03  d E =-.251743E-17
    E0 / atoms = -475.45385 / 26 = -18.28669 eV
polymorph F3, state F3-1, 26 atoms: 1 F= -.47539877E+03 E0= -.47539877E+03  d E =-.867012E-20
    E0 / atoms = -475.39877 / 26 = -18.28457 eV
polymorph F2, state F2-1, 26 atoms: 1 F= -.47536700E+03 E0= -.47536700E+03  d E =-.299172E-30
    E0 / atoms = -475.36700 / 26 = -18.28335 eV
polymorph S12, state S12, 26 atoms: 1 F= -.47535960E+03 E0= -.47535960E+03  d E =-.553809-102
    E0 / atoms = -475.35960 / 26 = -18.28306 eV
polymorph S7, state S7, 26 atoms: 1 F= -.47534398E+03 E0= -.47534398E+03  d E =-.325993E-12
    E0 / atoms = -475.34398 / 26 = -18.28246 eV
polymorph S9, state S9, 52 atoms: 1 F= -.95067463E+03 E0= -.95067463E+03  d E =-.366281E-39
    E0 / atoms = -950.67463 / 52 = -18.28220 eV
polymorph S13, state S13, 26 atoms: 1 F= -.47533288E+03 E0= -.47533288E+03  d E =-.273637E-13
    E0 / atoms = -475.33288 / 26 = -18.28203 eV
polymorph S21, state S21, 26 atoms: 1 F= -.47530797E+03 E0= -.47530797E+03  d E =-.240688E-24
    E0 / atoms = -475.30797 / 26 = -18.28108 eV
polymorph F1, state F1-3, 52 atoms: 1 F= -.95057388E+03 E0= -.95057388E+03  d E =-.734393E-22
    E0 / atoms = -950.57388 / 52 = -18.28027 eV
polymorph F2, state F2-2, 52 atoms: 1 F= -.95056213E+03 E0= -.95056213E+03  d E =-.489474E-67
    E0 / atoms = -950.56213 / 52 = -18.28004 eV
polymorph S19, state S19, 52 atoms: 1 F= -.95054163E+03 E0= -.95054163E+03  d E =-.130128E-27
    E0 / atoms = -950.54163 / 52 = -18.27965 eV
polymorph S16, state S16, 26 atoms: 1 F= -.47526809E+03 E0= -.47526809E+03  d E =-.460819E-23
    E0 / atoms = -475.26809 / 26 = -18.27954 eV
polymorph F3, state F3-2, 52 atoms: 1 F= -.95047254E+03 E0= -.95047254E+03  d E =-.444815E-19
    E0 / atoms = -950.47254 / 52 = -18.27832 eV
polymorph F1, state F1-SQS, 52 atoms: 1 F= -.95043409E+03 E0= -.95043409E+03  d E =-.835765-114
    E0 / atoms = -950.43409 / 52 = -18.27758 eV
polymorph S43, state S43, 52 atoms: 1 F= -.95033963E+03 E0= -.95033963E+03  d E =-.352570E-29
    E0 / atoms = -950.33963 / 52 = -18.27576 eV
polymorph S42, state S42, 26 atoms: 1 F= -.47516410E+03 E0= -.47516410E+03  d E =-.198150E-26
    E0 / atoms = -475.16410 / 26 = -18.27554 eV
polymorph S101, state S101, 26 atoms: 1 F= -.47508255E+03 E0= -.47508255E+03  d E =-.408612E-20
    E0 / atoms = -475.08255 / 26 = -18.27241 eV
polymorph S184, state S184, 26 atoms: 1 F= -.47498452E+03 E0= -.47498452E+03  d E =-.626272E-39
    E0 / atoms = -474.98452 / 26 = -18.26864 eV
polymorph S249, state S249, 26 atoms: 1 F= -.47498287E+03 E0= -.47498287E+03  d E =-.383909E-18
    E0 / atoms = -474.98287 / 26 = -18.26857 eV
polymorph S214, state S214, 26 atoms: 1 F= -.47498072E+03 E0= -.47498072E+03  d E =-.127445E-17
    E0 / atoms = -474.98072 / 26 = -18.26849 eV
polymorph S234, state S234, 26 atoms: 1 F= -.47497104E+03 E0= -.47497104E+03  d E =-.347864E-28
    E0 / atoms = -474.97104 / 26 = -18.26812 eV
polymorph S327, state S327, 26 atoms: 1 F= -.47490635E+03 E0= -.47490635E+03  d E =-.410132E-26
    E0 / atoms = -474.90635 / 26 = -18.26563 eV
The same for the competing phases that are in no reaction up to 1200 K:
BrLi (a lone molecule), 2 atoms: 1 F= -.18454312E+02 E0= -.18454312E+02  d E =-.121078E-43
    E0 / atoms = -18.45431 / 2 = -9.22716 eV
Br3Er (a lone molecule), 4 atoms: 1 F= -.78377343E+02 E0= -.78377343E+02  d E =-.261596E-26
    E0 / atoms = -78.37734 / 4 = -19.59434 eV

VASP's OSZICAR for state F1-1:
       N       E                     dE             d eps       ncg     rms          rms(c)
DAV:   1    -0.475478875351E+03   -0.47548E+03   -0.40328E+00  5415   0.102E+01    0.291E+00
DAV:   2    -0.475458680236E+03    0.20195E-01   -0.24447E-01  6240   0.206E+00    0.202E+00
DAV:   3    -0.475455651305E+03    0.30289E-02   -0.99431E-02  6000   0.127E+00    0.633E-01
DAV:   4    -0.475453904571E+03    0.17467E-02   -0.19718E-02  5865   0.446E-01    0.293E-01
DAV:   5    -0.475453849119E+03    0.55452E-04   -0.28120E-03  6315   0.176E-01    0.844E-02
DAV:   6    -0.475453828722E+03    0.20397E-04   -0.41969E-04  6045   0.709E-02    0.611E-02
DAV:   7    -0.475453860120E+03   -0.31398E-04   -0.13599E-04  5160   0.379E-02    0.147E-02
DAV:   8    -0.475453853899E+03    0.62208E-05   -0.13543E-05  3450   0.199E-02
   1 F= -.47545385E+03 E0= -.47545385E+03  d E =-.251743E-17

VASP's OUTCAR for state F1-1, positions and forces, with the atoms in the order Li Li Al Al Br Br Br Br Br Br Br Br Br Br Br Br Br Br Br Br Br Br Er Er Pb Pb:
 POSITION                                       TOTAL-FORCE (eV/Angst)
 -----------------------------------------------------------------------------------
      4.10826      1.83853      4.42724        -0.004170      0.000928     -0.000047
      7.58358      0.99339      5.70668         0.004145     -0.002607      0.011872
      4.01047      4.25741      1.56548         0.000651     -0.004103     -0.009390
      4.26429      2.97435     13.53787        -0.001506     -0.002491      0.004561
      6.32684      0.54382      3.44122        -0.002230     -0.002514      0.005108
      9.76487      2.49995     15.22235         0.000596      0.001423     -0.002294
      6.09532      1.59340     13.58607        -0.002282      0.001288     -0.004776
      8.72122      6.72562     11.77382        -0.002717     -0.000283     -0.001674
      5.17382      4.39260      3.58584         0.004674      0.006877      0.002486
      1.72113      1.15088      8.37824         0.004019     -0.003620      0.001768
      5.26414      2.17905      6.73752        -0.001573     -0.007960     -0.001611
      6.44265      5.89298      6.80112        -0.004611     -0.004730      0.001745
      2.87894      4.94157      8.33564         0.001887      0.006347     -0.000523
      1.75506      3.20352      4.83033         0.006749     -0.001086      0.006176
      5.31600      7.51808     10.01444         0.001354      0.005261     -0.007113
      4.93205      5.20248     13.72198         0.005016      0.001785     -0.010303
      2.18901      5.62333      1.52897        -0.001184     -0.001016      0.001496
      6.64916      3.82879     10.30020        -0.004841      0.004461     -0.002809
      2.95220      7.05614      5.05831        -0.004362      0.000288      0.002327
      3.09284      2.79945     11.55156         0.002852      0.000016      0.000377
      3.40128      1.99423      1.42092        -0.003825     -0.000841     -0.000079
      8.47112      6.32425     15.51876         0.001443     -0.001105     -0.002470
      4.12753      7.29659      7.49211        -0.001375     -0.000235      0.000268
      7.63331      6.19018      9.32301         0.001889      0.002486      0.001797
      0.50341      2.85767      2.35302        -0.003751      0.002841     -0.009875
      7.78895      4.23319     12.91864         0.003150     -0.001410      0.012984
 -----------------------------------------------------------------------------------
    total drift:                                0.006029     -0.003400      0.008799
